# Phonons of KVO3 in DFT: KRbV3AgO9

Calculated with VASP (r²SCAN+rVV10) and phonopy.

## The displacements

| Run | Atom | Displacement (Å) | Energy above the undisplaced cell (meV) | Restoring force over displacement (eV/Å²) | Electronic steps |
| --- | --- | --- | --- | --- | --- |
| 1 | K 1 | −0.0175 0.0000 −0.0096 | 0.18 | 2.628 | 13 |
| 2 | K 1 | 0.0000 −0.0177 0.0094 | 0.26 | 3.308 | 13 |
| 3 | V 17 | −0.0175 0.0000 −0.0096 | 10.27 | 53.834 | 13 |
| 4 | V 17 | 0.0000 −0.0177 0.0094 | 10.06 | 51.881 | 13 |
| 5 | O 33 | −0.0175 0.0000 −0.0096 | 1.44 | 8.997 | 13 |
| 6 | O 33 | 0.0000 −0.0177 0.0094 | 5.25 | 26.968 | 13 |
| 7 | O 49 | −0.0175 0.0000 −0.0096 | 5.82 | 31.981 | 13 |
| 8 | O 49 | 0.0000 −0.0177 0.0094 | 0.55 | 4.918 | 13 |
| 9 | O 65 | −0.0175 0.0000 −0.0096 | 2.13 | 12.722 | 13 |
| 10 | O 65 | 0.0000 −0.0177 0.0094 | 0.62 | 5.031 | 13 |
| 11 | K 1 | 0.0175 0.0000 0.0096 | 0.08 | 2.530 | 13 |
| 12 | K 1 | 0.0000 0.0177 −0.0094 | 0.24 | 3.131 | 13 |
| 13 | V 17 | 0.0175 0.0000 0.0096 | 10.02 | 51.532 | 13 |
| 14 | V 17 | 0.0000 0.0177 −0.0094 | 9.78 | 51.160 | 13 |
| 15 | O 33 | 0.0175 0.0000 0.0096 | 1.34 | 8.834 | 13 |
| 16 | O 33 | 0.0000 0.0177 −0.0094 | 5.16 | 29.014 | 13 |
| 17 | O 49 | 0.0175 0.0000 0.0096 | 5.71 | 29.582 | 13 |
| 18 | O 49 | 0.0000 0.0177 −0.0094 | 0.63 | 4.859 | 13 |
| 19 | O 65 | 0.0175 0.0000 0.0096 | 2.10 | 12.308 | 13 |
| 20 | O 65 | 0.0000 0.0177 −0.0094 | 0.62 | 5.037 | 13 |

## The run that the report quotes

```
DAV:   7    -0.866342612054E+03    0.61181E-03   -0.14034E-02  1520   0.942E-01    0.285E-01
DAV:   8    -0.866342462439E+03    0.14962E-03   -0.35481E-03  1544   0.403E-01    0.209E-01
DAV:   9    -0.866342466233E+03   -0.37934E-05   -0.82061E-04  1512   0.199E-01    0.154E-01
DAV:  10    -0.866342497560E+03   -0.31327E-04   -0.43738E-04  1440   0.139E-01    0.747E-02
DAV:  11    -0.866342438835E+03    0.58725E-04   -0.15028E-04  1496   0.101E-01    0.320E-02
DAV:  12    -0.866342435162E+03    0.36725E-05   -0.75986E-05  1232   0.425E-02    0.134E-02
DAV:  13    -0.866342433791E+03    0.13714E-05   -0.17236E-05   976   0.323E-02
   1 F= -.86634243E+03 E0= -.86634243E+03  d E =-.319923E-17
```

```
  FREE ENERGIE OF THE ION-ELECTRON SYSTEM (eV)
  ---------------------------------------------------
  free  energy   TOTEN  =      -866.34243379 eV

  energy  without entropy=     -866.34243379  energy(sigma->0) =     -866.34243379
 POSITION                                       TOTAL-FORCE (eV/Angst)
 -----------------------------------------------------------------------------------
     -3.07311    -10.39112      7.01537         0.001739      0.009103      0.002714
     -8.18721    -10.39112      7.01537         0.003776      0.011320     -0.000037
     -3.07311    -10.39112     12.62767        -0.001795      0.006170     -0.004213
     -8.18721    -10.39112      1.40307         0.002406      0.006604      0.000190
     -3.07311     -5.47551      9.82152        -0.002338     -0.013501      0.002603
     -8.18721     -5.47551     -1.40307         0.002954     -0.008607     -0.001562
     -3.07311     -5.47551      4.20922        -0.007911      0.007384      0.004065
     -8.18721     -5.47551      4.20922         0.004816     -0.009814      0.001520
     -2.04100     -0.18663      9.82152         0.006485      0.008005      0.001837
     -7.15510     -0.18663     -1.40307        -0.003673     -0.011018     -0.000472
     -2.04100     -0.18663      4.20922        -0.004503     -0.016987      0.002078
     -7.15510     -0.18663      4.20922        -0.000436     -0.008668      0.000698
     -2.04100     -5.10224      7.01537        -0.186750      0.213895     -0.032901
     -7.15510     -5.10224      7.01537         0.009065      0.006032     -0.000162
     -2.04100     -5.10224     12.62767        -0.001041      0.006686      0.001852
     -7.15510     -5.10224      1.40307         0.000572      0.005103      0.000278
     -0.76918     -8.99716      7.01537        -0.006058     -0.003866      0.000878
     -5.88329     -8.99716      7.01537        -0.003742     -0.001108      0.000506
     -0.76918     -8.99716     12.62767        -0.007090     -0.001695     -0.001202
     -5.88329     -8.99716     12.62767        -0.002516     -0.005045      0.000026
     -0.76918     -6.86947      9.82152        -0.005801      0.000475      0.001865
     -5.88329     -6.86947      9.82152        -0.002801      0.004306     -0.001668
     -0.76918     -6.86947      4.20922        -0.009881      0.001645     -0.001949
     -5.88329     -6.86947      4.20922        -0.000578      0.005574      0.002148
     -4.34492     -1.58059     -1.40307        -0.020496      0.002286     -0.001579
     -9.45903     -1.58059     -1.40307         0.004859      0.002345     -0.001045
     -4.34492     -1.58059      4.20922        -0.000522     -0.001678      0.005457
     -9.45903     -1.58059      4.20922         0.014302      0.003145      0.002201
     -4.34492     -3.70828      7.01537        -0.659900     -0.057549     -0.031252
     -9.45903     -3.70828      7.01537         0.011906     -0.001973      0.001036
     -4.34492     -3.70828      1.40307         0.000762     -0.003351      0.001858
     -9.45903     -3.70828      1.40307         0.027253     -0.001700     -0.001909
     -2.11384     -2.64444      8.41845        -0.133307     -0.072688     -0.151852
     -7.22795     -2.64444      8.41845         0.006488     -0.005250     -0.008996
     -2.11384     -2.64444      2.80615        -0.001199      0.007132      0.015387
     -7.22795     -2.64444      2.80615         0.002756      0.004096      0.007365
     -3.00026     -7.93331     11.22460         0.000183     -0.002801      0.003176
     -8.11437     -7.93331      0.00000         0.001434     -0.000419     -0.000604
     -3.00026     -7.93331      5.61230        -0.001113      0.003094     -0.004697
     -8.11437     -7.93331      5.61230         0.000797      0.000870     -0.000850
     -3.00026     -7.93331      8.41845        -0.002354     -0.003512     -0.000654
     -8.11437     -7.93331      8.41845         0.001416      0.001157      0.000312
     -3.00026     -7.93331      2.80615         0.000507      0.002733      0.002918
     -8.11437     -7.93331      2.80615         0.001704     -0.000308      0.000573
     -2.11384     -2.64444     11.22460         0.001446     -0.015074      0.027450
     -7.22795     -2.64444     -0.00000         0.000463      0.004406     -0.007768
     -2.11384     -2.64444      5.61230        -0.041074      0.019641     -0.039891
     -7.22795     -2.64444      5.61230         0.007854     -0.005947      0.008677
     -4.79673     -6.39239      7.01537         0.004077     -0.019512      0.002433
     -9.91084     -6.39239      7.01537         0.000654      0.000638     -0.001425
     -4.79673     -6.39239      1.40307         0.005017      0.002294     -0.000982
     -9.91084     -6.39239      1.40307        -0.005089      0.007283      0.001580
     -4.79673     -9.47424      9.82152         0.004910     -0.000564     -0.001471
     -9.91084     -9.47424      9.82152        -0.000905     -0.003927     -0.000203
     -4.79673     -9.47424      4.20922         0.007275     -0.004816      0.001600
     -9.91084     -9.47424      4.20922         0.001437     -0.000118     -0.000063
     -0.31738     -4.18536      9.82152        -0.016832      0.005139     -0.012773
     -5.43148     -4.18536      9.82152        -0.002278      0.001767      0.011759
     -0.31738     -4.18536      4.20922        -0.004947     -0.000455      0.006000
     -5.43148     -4.18536      4.20922        -0.011867     -0.001595     -0.015283
     -0.31738     -1.10351      7.01537        -0.014148     -0.014335      0.006958
     -5.43148     -1.10351      7.01537        -0.009502      0.015443      0.003367
     -0.31738     -1.10351      1.40307        -0.007474     -0.000041     -0.002883
     -5.43148     -1.10351      1.40307        -0.000740     -0.001123     -0.002556
     -2.71647     -3.60538      7.00575         1.052213     -0.064626      0.317903
     -7.81304     -3.60538      7.01537        -0.019696      0.013748     -0.000765
     -2.69894     -3.60538      1.40307         0.003333      0.010776     -0.021667
     -7.81304     -3.60538      1.40307        -0.019962      0.002161     -0.000510
     -2.69894     -1.68349      9.82152         0.021847     -0.043719     -0.062737
     -7.81304     -1.68349     -1.40307        -0.000269     -0.000763      0.010380
     -2.69894     -1.68349      4.20922         0.005104      0.013307     -0.032070
     -7.81304     -1.68349      4.20922        -0.012275     -0.001747     -0.009921
     -2.41517     -6.97237      9.82152         0.003336      0.004917     -0.006423
     -7.52927     -6.97237      9.82152        -0.002095     -0.005628      0.001150
     -2.41517     -6.97237      4.20922         0.008508     -0.018140      0.005468
     -7.52927     -6.97237      4.20922        -0.003317     -0.002446     -0.002225
     -2.41517     -8.89426      7.01537         0.002968      0.004015     -0.000021
     -7.52927     -8.89426      7.01537        -0.000331      0.001780      0.000953
     -2.41517     -8.89426     12.62767         0.004399      0.004286     -0.000069
     -7.52927     -8.89426      1.40307        -0.002417      0.005354      0.000093
 -----------------------------------------------------------------------------------
    total drift:                                0.003876      0.000840      0.000183
```

## Frequencies at the wave vectors that the supercell holds, in THz

(0.500, 0.000, 0.000): 0.89 0.98 1.29 1.91 2.17 2.23 2.36 2.36 2.41 2.69 3.27 3.38 3.44 3.73 3.79 3.90 4.24 4.33 4.60 4.63 5.05 5.07 5.16 5.29 5.46 5.48 5.60 6.50 6.61 6.92 7.05 7.12 7.48 7.69 9.09 10.02 10.08 10.20 10.58 10.74 11.43 11.57 11.62 11.81 15.19 15.43 16.11 16.31 20.49 20.50 25.00 26.10 28.23 28.26 28.85 29.03 29.17 29.46 29.64 29.95

(−0.250, 0.500, 0.500): 1.98 1.98 1.98 1.98 2.17 2.17 2.17 2.17 3.24 3.24 3.24 3.24 3.73 3.73 3.73 3.73 4.57 4.57 4.57 4.57 5.53 5.53 5.53 5.53 6.36 6.36 6.36 6.36 6.90 6.90 6.90 6.90 8.43 8.43 8.43 8.43 10.32 10.32 10.32 10.32 11.35 11.35 11.35 11.35 15.70 15.70 15.70 15.70 24.70 24.70 24.70 24.70 28.42 28.42 28.42 28.42 29.11 29.11 29.11 29.11

Further known sources of error: the phonons' missing dipole–dipole term.
